# Charges and bonding: HfMo3F22, polymorph F1

Calculated with VASP (r²SCAN+rVV10, r²SCAN and HSE06).

The nominal charges in HfMo3F22 are Hf +4, Mo +6 and F -1.

Charges and bonding of HfMo3F22 in polymorph F1
Structure: F1-1 (P1), 52 atoms, standing for 100% of the weight at 300 K
That share includes any other orderings that were assigned to it
Method: Bader basins of the density in r²SCAN with rVV10, by critic2

Bader charges (e) and basin volumes (Å³), as each element's mean (± is the change with lighter settings and to HSE06, and at least 0.01)
Hf: +2.79 ± 0.04, nominal charge +4, volume 10.4
Mo: +3.22 ± 0.09, nominal charge +6, volume 8.0
F: -0.57 ± 0.01, nominal charge -1, volume 14.6, sites from -0.73 to -0.52
Nominal charges are assumed with the formula, for every polymorph alike, and need not be this structure's oxidation states

Hirshfeld charges (e), as each element's mean
Hf +0.70, Mo +1.03, F -0.17

Least density on the line between neighbours (e/Å³), as a mean, with their mean distance and the ELF there
Mo–F: 1.18 at 1.83 Å, ELF 0.25
Hf–F: 0.73 at 2.03 Å, ELF 0.17

Range of the smooth density's electrostatic energy at the nuclei, among each element's sites (eV; not core levels: no exchange, correlation or one-centre terms)
Hf 0.00, Mo 0.06, F 1.44

Wall time and hardware
Rough PBE steps, only to start the orbitals (for the charges), in VASP at 600 eV, 52 atoms of F1-1 (P1), 6 k-points, 256 bands: 234 s on 16 CPU cores (AMD EPYC)
r²SCAN+rVV10, self-consistent (for the charges), in VASP at 600 eV, 52 atoms of F1-1 (P1), 6 k-points, 256 bands: 366 s on 16 CPU cores (AMD EPYC)
r²SCAN+rVV10, ELF of converged orbitals (for the charges), in VASP at 600 eV, 52 atoms of F1-1 (P1), 6 k-points, 256 bands: 11 s on 16 CPU cores (AMD EPYC)
Rough PBE steps, only to start the orbitals (for the charges' error bars), in VASP at 500 eV, 52 atoms of F1-1 (P1), 2 k-points, 256 bands: 56 s on 16 CPU cores (AMD EPYC)
r²SCAN, self-consistent (for the charges' error bars), in VASP at 500 eV, 52 atoms of F1-1 (P1), 2 k-points, 256 bands: 80 s on 16 CPU cores (AMD EPYC)
HSE06, self-consistent from converged r²SCAN orbitals (for the charges' error bars), in VASP at 500 eV, 52 atoms of F1-1 (P1), 2 k-points, 232 bands: 557 s on 16 CPU cores (AMD EPYC)
Bader basins in critic2, 52 atoms of F1-1 (P1), grid 72×144×216: 7.7 s with 16 CPU threads (AMD EPYC)
Hirshfeld charges in critic2, 52 atoms of F1-1 (P1), grid 72×144×216: 11.2 s with 16 CPU threads (AMD EPYC)
